# A search for the whole electrode reaction for F1-1: NaTi3Al3Br4Cl18

Its self-consistent runs, the preliminary ones and those for corrections included. Energies and band edges depend on the cutoff and k-points, and different programs and functionals share no zero
| Program | Functional | Cutoff (eV) | Cell | Å³/atom | k-points | Energy (eV) | Pressure (GPa) | Largest force (eV/Å) |
| --- | --- | --- | --- | --- | --- | --- | --- | --- |
| VASP | r2scan+rvv10 (spin) | 500 | Al2Cl6 | 23.425 | 10 | −62.46462 |  | 0.0332 |
| VASP | r2scan+rvv10 | 600 | Al2Cl6 | 21.958 | 10 | −62.51105 | 0.024 | 0.0033 |
| VASP | r2scan+rvv10 | 600 | Al2Cl6 | 21.958 | 39 | −62.51158 | 0.114 | 0.0037 |
| VASP | r2scan+rvv10 (spin) | 500 | Ti8Br32 | 38.163 | 2 | −590.49854 |  | 0.1229 |
| VASP | r2scan+rvv10 | 600 | Ti8Br32 | 34.184 | 2 | −590.97671 | −0.006 | 0.0015 |
| VASP | r2scan+rvv10 | 600 | Ti8Br32 | 34.184 | 4 | −590.97827 | 0.026 | 0.0019 |
| VASP | r2scan+rvv10 (spin) | 500 | Ti2Cl8 | 28.034 | 9 | −94.36588 |  | 0.0853 |
| VASP | r2scan+rvv10 | 600 | Ti2Cl8 | 24.652 | 7 | −94.53747 | −0.017 | 0.0040 |
| VASP | r2scan+rvv10 | 600 | Ti2Cl8 | 24.459 | 8 | −94.53866 | 0.023 | 0.0045 |
| VASP | r2scan+rvv10 | 600 | Ti2Cl8 | 24.459 | 32 | −94.53924 | 0.150 | 0.0034 |
| VASP | r2scan+rvv10 (spin) | 500 | Ti2Br2Cl6 | 33.836 | 10 | −107.60960 |  | 0.0564 |
| VASP | r2scan+rvv10 | 600 | Ti2Br2Cl6 | 30.401 | 6 | −107.71948 | −0.014 | 0.0067 |
| VASP | r2scan+rvv10 | 600 | Ti2Br2Cl6 | 30.401 | 25 | −107.71940 | 0.058 | 0.0062 |
| VASP | r2scan+rvv10 (spin) | 500 | Ti4Cl16 | 32.491 | 6 | −188.58104 |  | 0.0439 |
| VASP | r2scan+rvv10 | 600 | Ti4Cl16 | 28.612 | 4 | −188.85053 | −0.004 | 0.0057 |
| VASP | r2scan+rvv10 | 600 | Ti4Cl16 | 28.612 | 15 | −188.84979 | 0.092 | 0.0081 |
| VASP | r2scan+rvv10 (spin) | 500 | Ti1Al1 | 16.063 | 24 | −22.43552 |  | 0.0000 |
| VASP | r2scan+rvv10 (spin) | 600 | Ti1Al1 | 15.962 | 63 | −22.45733 | 0.064 | 0.0000 |
| VASP | r2scan+rvv10 (spin) | 600 | Ti1Al1 | 16.031 | 63 | −22.44621 | −0.033 | 0.0000 |
| VASP | r2scan+rvv10 (spin) | 500 | Ti1Al1 | 15.962 | 126 | −22.43974 |  | 0.0000 |
| VASP | r2scan+rvv10 | 500 | Ti1Al1 | 15.962 | 126 | −22.43974 |  | 0.0000 |
| VASP | r2scan+rvv10 | 600 | Ti1Al1 | 15.962 | 312 | −22.45632 | 0.037 | 0.0000 |
| VASP | r2scan+rvv10 (spin) | 500 | Na1Br1 | 26.321 | 10 | −19.96829 |  | 0.0000 |
| VASP | r2scan+rvv10 | 600 | Na1Br1 | 25.461 | 8 | −19.97009 | 0.025 | 0.0000 |
| VASP | r2scan+rvv10 | 600 | Na1Br1 | 25.461 | 20 | −19.97332 | 0.043 | 0.0000 |
| VASP | r2scan+rvv10 (spin) | 500 | Na1Cl1 | 21.943 | 10 | −13.30872 |  | 0.0000 |
| VASP | r2scan+rvv10 | 600 | Na1Cl1 | 21.407 | 8 | −13.31157 | 0.001 | 0.0000 |
| VASP | r2scan+rvv10 | 600 | Na1Cl1 | 21.407 | 22 | −13.31333 | 0.087 | 0.0000 |
